# More states and competing phases in DFT: Mg5Zn4O2F14

DFT here is VASP in r²SCAN+rVV10.

S2, as DFT relaxed it:
Cm; a 38.693, b 3.093, c 4.663, α 90.0, β 90.4, γ 90.0
Mg 2a 0.320 0.500 0.632
Mg 2a 0.135 0.000 0.651
Mg 2a 0.203 0.500 0.622
Mg 2a 0.261 0.000 0.128
Mg 2a 0.378 0.000 0.133
Zn 2a 0.438 0.500 0.644
Zn 2a 0.023 0.000 0.715
Zn 2a 0.491 0.000 0.213
Zn 2a 0.076 0.500 0.153
O 2a 0.030 0.500 0.952
O 2a 0.484 0.500 0.448
F 2a 0.284 0.500 0.928
F 2a 0.225 0.000 0.831
F 2a 0.356 0.500 0.338
F 2a 0.416 0.000 0.422
F 2a 0.116 0.500 0.433
F 2a 0.239 0.500 0.328
F 2a 0.342 0.000 0.835
F 2a 0.456 0.000 0.902
F 2a 0.058 0.000 0.410
F 2a 0.159 0.500 0.841
F 2a 0.180 0.000 0.436
F 2a 0.298 0.000 0.429
F 2a 0.399 0.500 0.928
F 2a 0.097 0.000 0.930
Mg has 6 F at 1.96–2.01 Å; Zn has 4 or 6 O/F at 1.92–2.08 Å.

The relaxation of S2 on the coarser k-mesh, printed by the script:
step   energy/eV  volume/Å³  force/(eV/Å)  pressure/GPa  cycles
   1   -184.8467    280.038        0.1394        -0.155      10
   2  -184.85444    279.002        0.0279        -0.028      12

VASP's OSZICAR for S2, on the final 8×5×2 k-mesh:
       N       E                     dE             d eps       ncg     rms          rms(c)
DAV:   1    -0.184895656725E+03   -0.18490E+03   -0.31908E+00 13704   0.197E+01    0.139E+00
DAV:   2    -0.184871443259E+03    0.24213E-01   -0.24400E-01 16608   0.763E+00    0.734E-01
DAV:   3    -0.184866048379E+03    0.53949E-02   -0.50350E-02 15312   0.411E+00    0.363E-01
DAV:   4    -0.184865308826E+03    0.73955E-03   -0.82843E-03 14984   0.144E+00    0.180E-01
DAV:   5    -0.184864416151E+03    0.89267E-03   -0.10946E-03 15056   0.141E+00    0.230E-02
DAV:   6    -0.184864429558E+03   -0.13407E-04   -0.54433E-04 16872   0.433E-01    0.176E-02
DAV:   7    -0.184864427316E+03    0.22418E-05   -0.55946E-05 11896   0.632E-01
   1 F= -.18486443E+03 E0= -.18486443E+03  d E =-.523524E-11

S4, as DFT relaxed it:
P1; a 5.581, b 5.581, c 19.443, α 92.5, β 92.6, γ 112.8
Mg 0.610 0.843 0.906
Mg 0.667 0.901 0.140
Mg 0.579 0.316 0.789
Mg 0.138 0.873 0.023
Mg 0.200 0.928 0.257
Mg 0.055 0.282 0.672
Mg 0.109 0.344 0.906
Mg 0.168 0.402 0.140
Mg 0.079 0.816 0.789
Mg 0.639 0.372 0.023
Zn 0.550 0.786 0.670
Zn 0.536 0.713 0.500
Zn 0.475 0.221 0.396
Zn 0.555 0.230 0.565
Zn 0.034 0.216 0.501
Zn 0.976 0.722 0.396
Zn 0.053 0.729 0.565
Zn 0.696 0.431 0.257
O 0.400 0.340 0.487
O 0.427 0.864 0.580
O 0.902 0.843 0.487
O 0.925 0.366 0.580
F 0.367 0.847 0.429
F 0.407 0.393 0.635
F 0.215 0.159 0.748
F 0.277 0.214 0.979
F 0.499 0.031 0.067
F 0.323 0.268 0.214
F 0.711 0.163 0.713
F 0.951 0.982 0.863
F 0.509 0.538 0.096
F 0.112 0.061 0.347
F 0.555 0.088 0.304
F 0.446 0.972 0.832
F 0.769 0.205 0.951
F 0.328 0.763 0.184
F 0.867 0.347 0.428
F 0.925 0.912 0.635
F 0.713 0.662 0.748
F 0.776 0.712 0.978
F 0.002 0.534 0.067
F 0.837 0.783 0.214
F 0.196 0.646 0.713
F 0.449 0.481 0.862
F 0.006 0.040 0.095
F 0.609 0.564 0.349
F 0.062 0.595 0.304
F 0.942 0.474 0.833
F 0.269 0.707 0.950
F 0.826 0.265 0.182
Mg has 6 O/F at 1.96–2.04 Å; Zn has 4 or 6 O/F at 1.91–2.09 Å.

The relaxation of S4 on the coarser k-mesh, printed by the script:
step   energy/eV  volume/Å³  force/(eV/Å)  pressure/GPa  cycles
   1  -369.71538    559.225        0.2142        -0.119      10
   2  -369.73432    556.714        0.0319        -0.113      13

VASP's OSZICAR for S4, on the final 5×5×2 k-mesh:
       N       E                     dE             d eps       ncg     rms          rms(c)
DAV:   1    -0.370090192710E+03   -0.37009E+03   -0.82103E+00 19005   0.181E+01    0.363E+00
DAV:   2    -0.369751905919E+03    0.33829E+00   -0.11486E+00 18000   0.208E+01    0.115E+00
DAV:   3    -0.369738540329E+03    0.13366E-01   -0.18999E-01 19170   0.101E+01    0.595E-01
DAV:   4    -0.369737618781E+03    0.92155E-03   -0.30600E-02 19380   0.399E+00    0.308E-01
DAV:   5    -0.369736504612E+03    0.11142E-02   -0.58988E-03 19005   0.168E+00    0.658E-02
DAV:   6    -0.369736526967E+03   -0.22354E-04   -0.25811E-03 17910   0.746E-01    0.321E-02
DAV:   7    -0.369736545837E+03   -0.18870E-04   -0.22999E-04 16125   0.295E-01    0.157E-02
DAV:   8    -0.369736541638E+03    0.41982E-05   -0.34517E-05 11415   0.103E-01
   1 F= -.36973654E+03 E0= -.36973654E+03  d E =-.398435E-17

S5, as DFT relaxed it:
Pm; a 4.650, b 3.089, c 38.778, α 90.0, β 90.0, γ 90.0
Mg 1a 0.773 0.000 0.835
Mg 1a 0.770 0.000 0.952
Mg 1b 0.762 0.500 0.571
Mg 1b 0.268 0.500 0.894
Mg 1a 0.262 0.000 0.513
Mg 1a 0.266 0.000 0.629
Mg 1b 0.762 0.500 0.454
Mg 1a 0.768 0.000 0.069
Mg 1a 0.258 0.000 0.396
Mg 1b 0.269 0.500 0.011
Zn 1a 0.815 0.000 0.750
Zn 1b 0.251 0.500 0.698
Zn 1b 0.322 0.500 0.782
Zn 1b 0.764 0.500 0.336
Zn 1b 0.827 0.500 0.251
Zn 1a 0.262 0.000 0.198
Zn 1a 0.329 0.000 0.283
Zn 1b 0.271 0.500 0.128
O 1b 0.056 0.500 0.743
O 1a 0.557 0.000 0.790
O 1a 0.066 0.000 0.244
O 1b 0.567 0.500 0.290
F 1a 0.517 0.000 0.714
F 1b 0.006 0.500 0.818
F 1a 0.057 0.000 0.873
F 1a 0.066 0.000 0.989
F 1b 0.463 0.500 0.535
F 1b 0.055 0.500 0.608
F 1b 0.555 0.500 0.856
F 1b 0.975 0.500 0.931
F 1a 0.963 0.000 0.549
F 1a 0.047 0.000 0.674
F 1b 0.459 0.500 0.652
F 1a 0.477 0.000 0.915
F 1b 0.566 0.500 0.974
F 1a 0.559 0.000 0.593
F 1b 0.527 0.500 0.215
F 1a 0.021 0.000 0.318
F 1b 0.051 0.500 0.375
F 1b 0.061 0.500 0.490
F 1a 0.472 0.000 0.033
F 1a 0.053 0.000 0.107
F 1a 0.543 0.000 0.358
F 1a 0.964 0.000 0.432
F 1b 0.973 0.500 0.047
F 1b 0.052 0.500 0.175
F 1a 0.475 0.000 0.152
F 1b 0.466 0.500 0.418
F 1a 0.560 0.000 0.476
F 1b 0.565 0.500 0.091
Mg has 6 O/F at 1.96–2.03 Å; Zn has 4 or 6 O/F at 1.92–2.07 Å.

The relaxation of S5 on the coarser k-mesh, printed by the script:
step   energy/eV  volume/Å³  force/(eV/Å)  pressure/GPa  cycles
   1  -369.67859    559.391        0.2097        -0.108      11
   2  -369.69831    556.969        0.0303        -0.084      13

VASP's OSZICAR for S5, on the final 8×5×1 k-mesh:
       N       E                     dE             d eps       ncg     rms          rms(c)
DAV:   1    -0.369975500772E+03   -0.36998E+03   -0.88019E+00 11310   0.307E+01    0.309E+00
DAV:   2    -0.369718092207E+03    0.25741E+00   -0.12355E+00  9340   0.293E+01    0.957E-01
DAV:   3    -0.369721185728E+03   -0.30935E-02   -0.16883E-01 12370   0.614E+00    0.599E-01
DAV:   4    -0.369719338048E+03    0.18477E-02   -0.18060E-02 11540   0.248E+00    0.320E-01
DAV:   5    -0.369718199985E+03    0.11381E-02   -0.61255E-03 10780   0.106E+00    0.680E-02
DAV:   6    -0.369718196592E+03    0.33929E-05   -0.17779E-03  9420   0.670E-01    0.207E-02
DAV:   7    -0.369718198912E+03   -0.23194E-05   -0.35352E-04  8670   0.320E-01    0.149E-02
DAV:   8    -0.369718175249E+03    0.23663E-04   -0.68023E-05  7410   0.170E-01    0.584E-03
DAV:   9    -0.369718156795E+03    0.18454E-04   -0.16040E-05  5330   0.944E-02    0.298E-03
DAV:  10    -0.369718141390E+03    0.15404E-04   -0.87760E-06  4770   0.545E-02    0.223E-03
DAV:  11    -0.369718137523E+03    0.38673E-05   -0.89495E-06  4710   0.460E-02
   1 F= -.36971814E+03 E0= -.36971814E+03  d E =-.673890E-17

S24, as DFT relaxed it:
P1; a 4.627, b 6.137, c 19.510, α 85.5, β 89.6, γ 90.0
Mg 0.520 0.684 0.629
Mg 0.024 0.964 0.511
Mg 0.528 0.742 0.395
Mg 0.018 0.905 0.746
Mg 0.520 0.185 0.629
Mg 0.505 0.626 0.863
Mg 0.032 0.522 0.278
Mg 0.022 0.464 0.511
Mg 0.528 0.245 0.395
Mg 0.019 0.406 0.746
Zn 0.516 0.125 0.866
Zn 0.453 0.583 0.034
Zn 0.528 0.027 0.258
Zn 0.951 0.351 0.971
Zn 0.014 0.807 0.140
Zn 0.453 0.083 0.036
Zn 0.951 0.846 0.971
Zn 0.014 0.308 0.140
O 0.210 0.829 0.049
O 0.713 0.102 0.956
O 0.210 0.329 0.049
O 0.711 0.603 0.955
F 0.229 0.702 0.555
F 0.815 0.726 0.469
F 0.809 0.666 0.703
F 0.733 0.393 0.823
F 0.224 0.546 0.186
F 0.314 0.983 0.437
F 0.311 0.924 0.672
F 0.262 0.375 0.900
F 0.748 0.566 0.107
F 0.721 0.004 0.350
F 0.796 0.782 0.230
F 0.730 0.945 0.586
F 0.227 0.144 0.788
F 0.796 0.287 0.230
F 0.229 0.204 0.555
F 0.815 0.223 0.469
F 0.808 0.166 0.704
F 0.733 0.878 0.823
F 0.291 0.273 0.311
F 0.316 0.483 0.437
F 0.312 0.423 0.672
F 0.262 0.858 0.900
F 0.753 0.065 0.108
F 0.760 0.503 0.355
F 0.291 0.756 0.311
F 0.729 0.445 0.585
F 0.231 0.645 0.786
F 0.260 0.047 0.180
Mg has 6 O/F at 1.94–2.10 Å; Zn has 4 or 6 O/F at 1.91–2.18 Å.

The relaxation of S24 on the coarser k-mesh, printed by the script:
step   energy/eV  volume/Å³  force/(eV/Å)  pressure/GPa  cycles
   1  -369.67283    554.788        0.2068        -0.151      11
   2  -369.69112    552.253        0.0345        -0.107      13

VASP's OSZICAR for S24, on the final 5×4×2 k-mesh:
       N       E                     dE             d eps       ncg     rms          rms(c)
DAV:   1    -0.369966697981E+03   -0.36997E+03   -0.80210E+00 16100   0.213E+01    0.309E+00
DAV:   2    -0.369721777022E+03    0.24492E+00   -0.98580E-01 14520   0.224E+01    0.105E+00
DAV:   3    -0.369713577060E+03    0.82000E-02   -0.13074E-01 17620   0.736E+00    0.590E-01
DAV:   4    -0.369712362918E+03    0.12141E-02   -0.24380E-02 17430   0.263E+00    0.283E-01
DAV:   5    -0.369711474029E+03    0.88889E-03   -0.61638E-03 15700   0.124E+00    0.721E-02
DAV:   6    -0.369711459043E+03    0.14987E-04   -0.20696E-03 14440   0.684E-01    0.285E-02
DAV:   7    -0.369711489569E+03   -0.30527E-04   -0.42339E-04 12200   0.384E-01    0.178E-02
DAV:   8    -0.369711473213E+03    0.16356E-04   -0.11364E-04 13460   0.375E-01    0.123E-02
DAV:   9    -0.369711458172E+03    0.15041E-04   -0.75778E-05 11450   0.195E-01    0.568E-03
DAV:  10    -0.369711441825E+03    0.16347E-04   -0.73182E-06  7020   0.123E-01    0.280E-03
DAV:  11    -0.369711432074E+03    0.97510E-05   -0.40337E-06  6850   0.476E-02
   1 F= -.36971143E+03 E0= -.36971143E+03  d E =-.376435E-25

S38, as DFT relaxed it:
P1; a 4.630, b 6.138, c 19.503, α 85.5, β 89.7, γ 90.0
Mg 0.215 0.160 0.332
Mg 0.230 0.219 0.098
Mg 0.238 0.777 0.864
Mg 0.729 0.940 0.215
Mg 0.733 0.998 0.981
Mg 0.239 0.061 0.728
Mg 0.230 0.718 0.098
Mg 0.238 0.277 0.864
Mg 0.729 0.439 0.215
Mg 0.732 0.498 0.980
Zn 0.164 0.117 0.504
Zn 0.726 0.842 0.609
Zn 0.662 0.885 0.440
Zn 0.226 0.660 0.335
Zn 0.164 0.617 0.504
Zn 0.726 0.339 0.609
Zn 0.662 0.381 0.440
Zn 0.745 0.556 0.748
O 0.922 0.863 0.518
O 0.422 0.137 0.425
O 0.922 0.363 0.518
O 0.424 0.637 0.425
F 0.465 0.099 0.576
F 0.973 0.909 0.369
F 0.941 0.179 0.255
F 0.938 0.238 0.024
F 0.527 0.760 0.938
F 0.428 0.038 0.819
F 0.442 0.928 0.291
F 0.022 0.957 0.141
F 0.026 0.016 0.907
F 0.502 0.825 0.698
F 0.975 0.080 0.650
F 0.521 0.201 0.171
F 0.438 0.979 0.054
F 0.007 0.799 0.779
F 0.462 0.599 0.576
F 0.972 0.392 0.369
F 0.936 0.679 0.257
F 0.937 0.736 0.025
F 0.527 0.257 0.938
F 0.467 0.537 0.824
F 0.442 0.412 0.291
F 0.023 0.458 0.141
F 0.025 0.517 0.905
F 0.502 0.312 0.698
F 0.938 0.579 0.655
F 0.520 0.700 0.172
F 0.435 0.480 0.054
F 0.007 0.297 0.779
Mg has 6 O/F at 1.95–2.11 Å; Zn has 4 or 6 O/F at 1.91–2.16 Å.

The relaxation of S38 on the coarser k-mesh, printed by the script:
step   energy/eV  volume/Å³  force/(eV/Å)  pressure/GPa  cycles
   1  -369.66054    554.794        0.2263        -0.136      11
   2  -369.67995    552.546        0.0218        -0.064      13

VASP's OSZICAR for S38, on the final 5×4×2 k-mesh:
       N       E                     dE             d eps       ncg     rms          rms(c)
DAV:   1    -0.370026068438E+03   -0.37003E+03   -0.90671E+00 16340   0.303E+01    0.344E+00
DAV:   2    -0.369700883791E+03    0.32518E+00   -0.14509E+00 14400   0.306E+01    0.996E-01
DAV:   3    -0.369703148360E+03   -0.22646E-02   -0.19508E-01 17950   0.699E+00    0.611E-01
DAV:   4    -0.369701743765E+03    0.14046E-02   -0.22434E-02 16910   0.283E+00    0.340E-01
DAV:   5    -0.369700517662E+03    0.12261E-02   -0.72934E-03 15110   0.125E+00    0.818E-02
DAV:   6    -0.369700479668E+03    0.37995E-04   -0.21539E-03 14050   0.799E-01    0.208E-02
DAV:   7    -0.369700496473E+03   -0.16805E-04   -0.46726E-04 13880   0.307E-01    0.157E-02
DAV:   8    -0.369700476069E+03    0.20404E-04   -0.96359E-05 10830   0.213E-01    0.606E-03
DAV:   9    -0.369700456084E+03    0.19986E-04   -0.12490E-05  7260   0.793E-02    0.252E-03
DAV:  10    -0.369700439547E+03    0.16536E-04   -0.86369E-06  7080   0.554E-02    0.199E-03
DAV:  11    -0.369700438275E+03    0.12727E-05   -0.13783E-05  6690   0.516E-02
   1 F= -.36970044E+03 E0= -.36970044E+03  d E =-.224324E-18

S278, as DFT relaxed it:
P1; a 4.595, b 6.090, c 19.797, α 93.7, β 90.0, γ 90.1
Mg 0.365 0.778 0.101
Mg 0.870 0.239 0.855
Mg 0.866 0.052 0.217
Mg 0.864 0.000 0.985
Mg 0.364 0.732 0.865
Mg 0.364 0.277 0.101
Mg 0.868 0.900 0.742
Mg 0.866 0.552 0.217
Mg 0.862 0.507 0.986
Mg 0.371 0.408 0.734
Zn 0.359 0.827 0.337
Zn 0.297 0.864 0.507
Zn 0.859 0.139 0.612
Zn 0.796 0.099 0.443
Zn 0.359 0.326 0.337
Zn 0.296 0.363 0.506
Zn 0.862 0.631 0.610
Zn 0.795 0.600 0.442
O 0.051 0.116 0.521
O 0.551 0.846 0.428
O 0.052 0.615 0.520
O 0.552 0.345 0.428
F 0.593 0.877 0.578
F 0.095 0.084 0.372
F 0.079 0.811 0.258
F 0.076 0.763 0.026
F 0.671 0.245 0.942
F 0.641 0.956 0.824
F 0.584 0.068 0.294
F 0.155 0.036 0.144
F 0.110 0.985 0.902
F 0.625 0.153 0.699
F 0.069 0.894 0.655
F 0.654 0.793 0.175
F 0.575 0.019 0.059
F 0.098 0.183 0.774
F 0.595 0.377 0.578
F 0.096 0.583 0.371
F 0.079 0.310 0.258
F 0.075 0.263 0.028
F 0.630 0.743 0.944
F 0.584 0.454 0.821
F 0.585 0.568 0.294
F 0.155 0.537 0.143
F 0.096 0.494 0.901
F 0.640 0.646 0.699
F 0.110 0.396 0.653
F 0.655 0.293 0.175
F 0.574 0.519 0.059
F 0.152 0.686 0.778
Mg has 6 F at 1.93–2.16 Å; Zn has 4 or 6 O/F at 1.91–2.09 Å.

The relaxation of S278 on the coarser k-mesh, printed by the script:
step   energy/eV  volume/Å³  force/(eV/Å)  pressure/GPa  cycles
   1   -369.2797     555.39        0.2066        -0.142      10
   2  -369.30231    552.829        0.0256        -0.058      13

VASP's OSZICAR for S278, on the final 5×4×2 k-mesh:
       N       E                     dE             d eps       ncg     rms          rms(c)
DAV:   1    -0.369705756536E+03   -0.36971E+03   -0.93339E+00 16340   0.343E+01    0.370E+00
DAV:   2    -0.369329873278E+03    0.37588E+00   -0.16984E+00 14750   0.318E+01    0.101E+00
DAV:   3    -0.369332821655E+03   -0.29484E-02   -0.21968E-01 18030   0.742E+00    0.625E-01
DAV:   4    -0.369331589541E+03    0.12321E-02   -0.24154E-02 16780   0.304E+00    0.357E-01
DAV:   5    -0.369330133094E+03    0.14564E-02   -0.73900E-03 14760   0.117E+00    0.858E-02
DAV:   6    -0.369330031542E+03    0.10155E-03   -0.19157E-03 15280   0.760E-01    0.216E-02
DAV:   7    -0.369330039277E+03   -0.77353E-05   -0.41387E-04 13210   0.309E-01    0.159E-02
DAV:   8    -0.369330001802E+03    0.37475E-04   -0.73163E-05 11230   0.211E-01    0.516E-03
DAV:   9    -0.369329984182E+03    0.17620E-04   -0.26288E-05  8370   0.662E-02    0.375E-03
DAV:  10    -0.369329966118E+03    0.18065E-04   -0.59989E-06  7170   0.845E-02    0.220E-03
DAV:  11    -0.369329965301E+03    0.81667E-06   -0.47850E-06  7290   0.101E-01
   1 F= -.36932997E+03 E0= -.36932997E+03  d E =-.251603E-30

S282, as DFT relaxed it:
Cm; a 38.616, b 3.096, c 4.643, α 90.0, β 92.5, γ 90.0
Mg 2a 0.453 0.000 0.950
Mg 2a 0.070 0.500 0.991
Mg 2a 0.394 0.500 0.428
Mg 2a 0.011 0.000 0.471
Mg 2a 0.128 0.000 0.516
Zn 2a 0.334 0.000 0.912
Zn 2a 0.252 0.000 0.959
Zn 2a 0.188 0.500 0.032
Zn 2a 0.278 0.500 0.458
O 2a 0.240 0.500 0.180
O 2a 0.288 0.000 0.689
F 2a 0.205 0.000 0.768
F 2a 0.314 0.500 0.158
F 2a 0.372 0.000 0.217
F 2a 0.488 0.000 0.266
F 2a 0.033 0.500 0.678
F 2a 0.106 0.500 0.301
F 2a 0.356 0.500 0.703
F 2a 0.430 0.500 0.141
F 2a 0.047 0.000 0.182
F 2a 0.167 0.000 0.240
F 2a 0.148 0.500 0.732
F 2a 0.416 0.000 0.639
F 2a 0.475 0.500 0.759
F 2a 0.091 0.000 0.796
Mg has 6 F at 1.96–2.01 Å; Zn has 4 or 6 O/F at 1.91–2.10 Å.

The relaxation of S282 on the coarser k-mesh, printed by the script:
step   energy/eV  volume/Å³  force/(eV/Å)  pressure/GPa  cycles
   1  -184.65615    278.706        0.2204        -0.129      11
   2  -184.66823    277.257         0.048        -0.066      14
   3  -184.66979    277.304        0.0147         0.055      11

VASP's OSZICAR for S282, on the final 8×5×2 k-mesh:
       N       E                     dE             d eps       ncg     rms          rms(c)
DAV:   1    -0.184712812158E+03   -0.18471E+03   -0.33028E+00 13496   0.178E+01    0.144E+00
DAV:   2    -0.184685711356E+03    0.27101E-01   -0.24938E-01 15944   0.655E+00    0.754E-01
DAV:   3    -0.184680841769E+03    0.48696E-02   -0.53956E-02 14088   0.539E+00    0.368E-01
DAV:   4    -0.184680135520E+03    0.70625E-03   -0.10091E-02 14680   0.300E+00    0.190E-01
DAV:   5    -0.184679410117E+03    0.72540E-03   -0.17977E-03 15208   0.136E+00    0.291E-02
DAV:   6    -0.184679364566E+03    0.45551E-04   -0.47010E-04 16840   0.524E-01    0.174E-02
DAV:   7    -0.184679360455E+03    0.41103E-05   -0.45649E-05 12152   0.587E-01
   1 F= -.18467936E+03 E0= -.18467936E+03  d E =-.336169E-12

Zn4OF6, as DFT relaxed it:
P42/nmc (origin choice 1); a 6.842, b 6.842, c 5.026, α 90.0, β 90.0, γ 90.0
Zn 8g 0.500 0.254 0.195
O 2b 0.500 0.500 0.000
F 4d 0.500 0.000 0.866
F 8f 0.793 0.793 0.000
Zn has 4 O/F at 1.94–2.11 Å.

The relaxation of Zn4OF6 on the coarser k-mesh, printed by the script:
step   energy/eV  volume/Å³  force/(eV/Å)  pressure/GPa  cycles
   1  -166.07247    239.101        0.0568        -1.027       9
   2  -166.09643    235.769        0.0259        -0.161      16
   3  -166.09665    235.288        0.0068         0.077      12

VASP's OSZICAR for Zn4OF6, on the final 5×4×4 k-mesh:
       N       E                     dE             d eps       ncg     rms          rms(c)
DAV:   1    -0.166312606725E+03   -0.16631E+03   -0.67692E+00  6824   0.582E+01    0.287E+00
DAV:   2    -0.166084541825E+03    0.22806E+00   -0.15628E+00  5872   0.474E+01    0.642E-01
DAV:   3    -0.166102766126E+03   -0.18224E-01   -0.15746E-01  7904   0.354E+00    0.454E-01
DAV:   4    -0.166100074653E+03    0.26915E-02   -0.27158E-03  8312   0.196E+00    0.170E-01
DAV:   5    -0.166099463178E+03    0.61148E-03   -0.23001E-03  8648   0.590E-01    0.322E-02
DAV:   6    -0.166099478479E+03   -0.15301E-04   -0.38757E-04  5688   0.598E-01    0.148E-02
DAV:   7    -0.166099474342E+03    0.41373E-05   -0.10720E-04  4920   0.308E-01    0.129E-02
DAV:   8    -0.166099444726E+03    0.29615E-04   -0.41558E-05  4536   0.214E-01    0.211E-03
DAV:   9    -0.166099449830E+03   -0.51034E-05   -0.53094E-06  2960   0.319E-02
   1 F= -.16609945E+03 E0= -.16609945E+03  d E =-.371537E-20

MgZn7O8, as DFT relaxed it:
P3m1; a 6.470, b 6.470, c 5.190, α 90.0, β 90.0, γ 120.0
Mg 1a 0.000 0.000 0.500
Zn 3d 0.999 0.499 0.498
Zn 3d 0.833 0.667 0.000
Zn 1b 0.333 0.667 0.998
O 1a 0.000 0.000 0.879
O 1b 0.333 0.667 0.380
O 3d 0.500 0.500 0.879
O 3d 0.835 0.669 0.381
Mg has 4 O at 1.95–1.96 Å; Zn has 4 O at 1.97–1.98 Å.

The relaxation of MgZn7O8 on the coarser k-mesh, printed by the script:
step   energy/eV  volume/Å³  force/(eV/Å)  pressure/GPa  cycles
   1  -138.69157    188.896        0.1149        -0.805      13
   2  -138.69652    187.871        0.0077         0.279      12
   3  -138.69607    188.141        0.0016         0.042      12

VASP's OSZICAR for MgZn7O8, on the final 5×4×4 k-mesh:
       N       E                     dE             d eps       ncg     rms          rms(c)
DAV:   1    -0.139017664180E+03   -0.13902E+03   -0.60593E+00  3824   0.609E+01    0.325E+00
DAV:   2    -0.138686575079E+03    0.33109E+00   -0.18661E+00  3360   0.503E+01    0.663E-01
DAV:   3    -0.138703554203E+03   -0.16979E-01   -0.18515E-01  3904   0.126E+01    0.416E-01
DAV:   4    -0.138703888331E+03   -0.33413E-03   -0.24029E-02  3888   0.573E+00    0.258E-01
DAV:   5    -0.138703431888E+03    0.45644E-03   -0.56987E-03  4064   0.212E+00    0.665E-02
DAV:   6    -0.138703426040E+03    0.58473E-05   -0.21432E-03  3592   0.132E+00    0.246E-02
DAV:   7    -0.138703431372E+03   -0.53315E-05   -0.23035E-04  3720   0.567E-01    0.139E-02
DAV:   8    -0.138703406779E+03    0.24593E-04   -0.53466E-05  3496   0.199E-01    0.697E-03
DAV:   9    -0.138703385911E+03    0.20868E-04   -0.54337E-06  1616   0.107E-01    0.341E-03
DAV:  10    -0.138703375581E+03    0.10330E-04   -0.45326E-06  1592   0.520E-02    0.153E-03
DAV:  11    -0.138703375293E+03    0.28769E-06   -0.23874E-06  1568   0.504E-02
   1 F= -.13870338E+03 E0= -.13870338E+03  d E =-.332494E-17

Mg2Zn2OF6, as DFT relaxed it:
Pmn21; a 3.104, b 16.758, c 4.652, α 90.0, β 90.0, γ 90.0
Mg 2a 0.500 0.933 0.441
Mg 2a 0.500 0.202 0.442
Zn 2a 0.000 0.341 0.935
Zn 2a 0.000 0.537 0.869
O 2a 0.500 0.554 0.634
F 2a 0.500 0.290 0.156
F 2a 0.000 0.618 0.178
F 2a 0.500 0.017 0.145
F 2a 0.000 0.152 0.235
F 2a 0.500 0.118 0.737
F 2a 0.000 0.250 0.650
Mg has 6 F at 1.97–2.01 Å; Zn has 4 or 6 O/F at 1.92–2.08 Å.

The relaxation of Mg2Zn2OF6 on the coarser k-mesh, printed by the script:
step   energy/eV  volume/Å³  force/(eV/Å)  pressure/GPa  cycles
   1  -163.94403    242.366         0.132        -0.041      12
   2  -163.94902    241.941        0.0177         -0.09      13

VASP's OSZICAR for Mg2Zn2OF6, on the final 7×5×2 k-mesh:
       N       E                     dE             d eps       ncg     rms          rms(c)
DAV:   1    -0.163984813606E+03   -0.16398E+03   -0.40235E+00  8800   0.312E+01    0.172E+00
DAV:   2    -0.163959795703E+03    0.25018E-01   -0.43515E-01  8288   0.246E+01    0.633E-01
DAV:   3    -0.163961377062E+03   -0.15814E-02   -0.53484E-02  9544   0.307E+00    0.306E-01
DAV:   4    -0.163959835205E+03    0.15419E-02   -0.59736E-03  9880   0.159E+00    0.122E-01
DAV:   5    -0.163959521442E+03    0.31376E-03   -0.24479E-03  9720   0.112E+00    0.653E-02
DAV:   6    -0.163959317584E+03    0.20386E-03   -0.92178E-04  9608   0.949E-01    0.611E-02
DAV:   7    -0.163959187902E+03    0.12968E-03   -0.33615E-04  9488   0.307E-01    0.204E-02
DAV:   8    -0.163959176334E+03    0.11568E-04   -0.49214E-05  6936   0.297E-01    0.778E-03
DAV:   9    -0.163959150614E+03    0.25720E-04   -0.10372E-05  4728   0.669E-01    0.737E-03
DAV:  10    -0.163959168721E+03   -0.18107E-04   -0.25056E-04  9120   0.178E-01    0.131E-02
DAV:  11    -0.163959166594E+03    0.21266E-05   -0.18369E-05  4432   0.609E-02
   1 F= -.16395917E+03 E0= -.16395917E+03  d E =-.209753E-29
